# Phonons of PbBr2 in DFT: LiScAlPbBr9

Calculated with VASP (r²SCAN+rVV10) and phonopy.

## The displacements

| Run | Atom | Displacement (Å) | Energy above the undisplaced cell (meV) | Restoring force over displacement (eV/Å²) | Electronic steps |
| --- | --- | --- | --- | --- | --- |
| 1 | Br 1 | 0.0129 0.0153 0.0000 | 0.31 | 2.418 | 11 |
| 2 | Br 1 | −0.0128 0.0000 0.0153 | 1.53 | 3.721 | 11 |
| 3 | Br 17 | 0.0129 0.0153 0.0000 | 0.34 | 3.339 | 11 |
| 4 | Br 17 | −0.0128 0.0000 0.0153 | −0.60 | 3.338 | 11 |
| 5 | Pb 33 | 0.0129 0.0153 0.0000 | 0.45 | 2.589 | 11 |
| 6 | Pb 33 | −0.0128 0.0000 0.0153 | 0.32 | 3.001 | 11 |
| 7 | Br 1 | −0.0129 −0.0153 0.0000 | 0.67 | 2.482 | 11 |
| 8 | Br 1 | 0.0128 0.0000 −0.0153 | −0.01 | 3.916 | 11 |
| 9 | Br 17 | −0.0129 −0.0153 0.0000 | 1.00 | 3.381 | 11 |
| 10 | Br 17 | 0.0128 0.0000 −0.0153 | 1.93 | 3.307 | 11 |
| 11 | Pb 33 | −0.0129 −0.0153 0.0000 | 0.58 | 2.585 | 11 |
| 12 | Pb 33 | 0.0128 0.0000 −0.0153 | 0.85 | 2.841 | 11 |

## The run that the report quotes

```
DAV:   5    -0.135877605277E+04   -0.76937E-03   -0.42566E-03   848   0.240E-01    0.479E-02
DAV:   6    -0.135877611779E+04   -0.65024E-04   -0.29090E-04   864   0.698E-02    0.203E-02
DAV:   7    -0.135877611709E+04    0.70580E-06   -0.70990E-05   944   0.418E-02    0.688E-03
DAV:   8    -0.135877612882E+04   -0.11730E-04   -0.18547E-05   680   0.158E-02    0.411E-03
DAV:   9    -0.135877613366E+04   -0.48405E-05   -0.15541E-06   376   0.641E-03    0.196E-03
DAV:  10    -0.135877613674E+04   -0.30825E-05   -0.98785E-07   368   0.752E-03    0.561E-04
DAV:  11    -0.135877613753E+04   -0.79285E-06   -0.72468E-07   368   0.517E-03
   1 F= -.13587761E+04 E0= -.13587761E+04  d E =-.391887E-77
```

```
  FREE ENERGIE OF THE ION-ELECTRON SYSTEM (eV)
  ---------------------------------------------------
  free  energy   TOTEN  =     -1358.77613753 eV

  energy  without entropy=    -1358.77613753  energy(sigma->0) =    -1358.77613753
 POSITION                                       TOTAL-FORCE (eV/Angst)
 -----------------------------------------------------------------------------------
      0.14815     15.37264      1.53471        -0.035255     -0.000000      0.021791
      0.13531     10.64259      1.55004         0.012956      0.000707     -0.039380
      0.13531      5.91255      1.55004         0.014063      0.000000     -0.039265
     -7.88756     10.64259      1.55004         0.012956     -0.000707     -0.039380
     -0.13531      8.27757      8.03321        -0.015108      0.003941      0.036664
     -8.15819     13.00762      8.03321        -0.015108     -0.003941      0.036664
     -8.15819      8.27757      8.03321        -0.013107      0.000121      0.039112
     -8.15819      3.54753      8.03321        -0.013107     -0.000121      0.039112
     -3.87612      5.91255      3.24158         0.013699     -0.000000      0.039652
      4.14675     10.64259      3.24158         0.013905      0.000100      0.039181
     -3.87612     15.37264      3.24158         0.015360     -0.000000      0.038292
     -3.87612     10.64259      3.24158         0.013905     -0.000100      0.039181
     -4.14675      8.27757      6.34167        -0.013219      0.000650     -0.039451
     -4.14675      3.54753      6.34167        -0.013219     -0.000650     -0.039451
    -12.16963      8.27757      6.34167        -0.012178      0.000840     -0.040351
     -4.14675     13.00762      6.34167        -0.012178     -0.000840     -0.040351
     -1.13698      8.27757      4.02881         0.025121      0.000395      0.103779
     -1.13698      3.54753      4.02881         0.025121     -0.000395      0.103779
     -9.15985      8.27757      4.02881         0.029464     -0.007476      0.096080
     -1.13698     13.00762      4.02881         0.029464      0.007476      0.096080
     -6.88590      5.91255      5.55445        -0.025744     -0.000000     -0.105526
      1.13698     10.64259      5.55445        -0.025537      0.000269     -0.103975
     -6.88590     15.37264      5.55445        -0.027226     -0.000000     -0.110602
     -6.88590     10.64259      5.55445        -0.025537     -0.000269     -0.103975
     -5.14842      8.27757      0.76282         0.031210      0.006016     -0.104685
      2.87446     13.00762      0.76282         0.031210     -0.006016     -0.104685
      2.87446      8.27757      0.76282         0.026663     -0.000249     -0.103551
     -5.14842     13.00762      0.76282         0.026663      0.000249     -0.103551
     -2.87446      5.91255      8.82044        -0.024998     -0.000000      0.105095
    -10.89734     10.64259      8.82044        -0.024082      0.004076      0.105518
    -10.89734      5.91255      8.82044        -0.019046     -0.000000      0.105254
     -2.87446     10.64259      8.82044        -0.024082     -0.004076      0.105518
     -6.14247      5.91255      8.72996         0.004443      0.000000      0.022683
    -14.16535     10.64259      8.72996         0.005359     -0.002083      0.021784
     -6.14247     15.37264      8.72996         0.027037     -0.000000     -0.007293
     -6.14247     10.64259      8.72996         0.005359      0.002083      0.021784
     -1.88040      8.27757      0.85329        -0.007272     -0.002133     -0.022015
     -1.88040      3.54753      0.85329        -0.007272      0.002133     -0.022015
      6.14247      8.27757      0.85329        -0.004480      0.003618     -0.026791
     -1.88040     13.00762      0.85329        -0.004480     -0.003618     -0.026791
     -2.13104      5.91255      5.64492         0.007746      0.000000     -0.022300
    -10.15391     10.64259      5.64492         0.004526      0.001805     -0.020590
     -2.13104     15.37264      5.64492         0.003604      0.000000     -0.018024
     -2.13104     10.64259      5.64492         0.004526     -0.001805     -0.020590
     -5.89184      8.27757      3.93833        -0.004075      0.001287      0.020674
     -5.89184      3.54753      3.93833        -0.004075     -0.001287      0.020674
      2.13104      8.27757      3.93833        -0.006988     -0.001200      0.023118
     -5.89184     13.00762      3.93833        -0.006988      0.001200      0.023118
 -----------------------------------------------------------------------------------
    total drift:                               -0.000055     -0.000018      0.000116
```

## Frequencies at the wave vectors that the supercell holds, in THz

(0.250, 0.500, 0.500): 0.73 0.73 0.92 0.92 1.13 1.13 1.15 1.15 1.58 1.58 1.68 1.68 2.02 2.02 2.25 2.25 2.42 2.42 2.44 2.44 2.71 2.71 2.89 2.89 3.22 3.22 3.37 3.37 3.51 3.51 3.91 3.91 4.02 4.02 4.25 4.25

(0.500, 0.000, 0.000): 0.98 0.98 1.01 1.01 1.14 1.14 1.42 1.42 1.73 1.73 1.76 1.76 2.05 2.05 2.09 2.09 2.48 2.48 2.57 2.57 2.71 2.71 2.92 2.92 3.01 3.01 3.11 3.11 3.37 3.37 3.71 3.71 4.01 4.01 4.20 4.20

Further known sources of error: the mesh of k-points or wave vectors.
